# A search for the first reaction for S248: BaZn3Au5

Its self-consistent runs, the preliminary ones and those for corrections included. Energies and band edges depend on the cutoff and k-points, and different programs and functionals share no zero
| Program | Functional | Cutoff (eV) | Cell | Å³/atom | k-points | Energy (eV) | Pressure (GPa) | Largest force (eV/Å) |
| --- | --- | --- | --- | --- | --- | --- | --- | --- |
| VASP | r2scan+rvv10 (spin) | 500 | Ba1Au5 | 22.369 | 12 | −277.19174 |  | 0.0000 |
| VASP | r2scan+rvv10 | 600 | Ba1Au5 | 21.935 | 12 | −277.13868 | −0.025 | 0.0000 |
| VASP | r2scan+rvv10 (spin) | 500 | Ba1Au5 | 21.935 | 28 | −277.26951 |  | 0.0000 |
| VASP | r2scan+rvv10 | 500 | Ba1Au5 | 21.935 | 28 | −277.26951 |  | 0.0000 |
| VASP | r2scan+rvv10 | 600 | Ba1Au5 | 21.935 | 40 | −277.28223 | −0.269 | 0.0000 |
| VASP | r2scan+rvv10 (spin) | 500 | Zn1Au1 | 15.577 | 14 | −58.32017 |  | 0.0000 |
| VASP | r2scan+rvv10 | 600 | Zn1Au1 | 15.433 | 35 | −58.35325 | 0.055 | 0.0000 |
| VASP | r2scan+rvv10 (spin) | 500 | Zn1Au1 | 15.433 | 60 | −58.35395 |  | 0.0000 |
| VASP | r2scan+rvv10 | 500 | Zn1Au1 | 15.433 | 60 | −58.35395 |  | 0.0000 |
| VASP | r2scan+rvv10 | 600 | Zn1Au1 | 15.433 | 140 | −58.36257 | −0.174 | 0.0000 |
| VASP | r2scan+rvv10 (spin) | 500 | Ba4Zn6Au12 | 21.672 | 4 | −765.67166 |  | 0.1081 |
| VASP | r2scan+rvv10 | 600 | Ba4Zn6Au12 | 21.221 | 4 | −765.83965 | 0.012 | 0.0031 |
| VASP | r2scan+rvv10 (spin) | 500 | Ba4Zn6Au12 | 21.221 | 13 | −765.90742 |  | 0.0689 |
| VASP | r2scan+rvv10 | 500 | Ba4Zn6Au12 | 21.221 | 13 | −765.90742 |  | 0.0697 |
| VASP | r2scan+rvv10 | 600 | Ba4Zn6Au12 | 21.221 | 19 | −765.96996 | 0.202 | 0.0918 |
| VASP | r2scan+rvv10 (spin) | 500 | Zn4Au4 | 15.946 | 8 | −233.58791 |  | 0.0429 |
| VASP | r2scan+rvv10 | 600 | Zn4Au4 | 15.707 | 8 | −233.61884 | −0.235 | 0.0002 |
| VASP | r2scan+rvv10 (spin) | 500 | Zn4Au4 | 15.707 | 22 | −233.46932 |  | 0.0358 |
| VASP | r2scan+rvv10 | 500 | Zn4Au4 | 15.707 | 22 | −233.46933 |  | 0.0354 |
| VASP | r2scan+rvv10 | 600 | Zn4Au4 | 15.707 | 35 | −233.53748 | −0.371 | 0.0177 |
| VASP | r2scan+rvv10 (spin) | 500 | Ba2Zn8Au18 | 19.037 | 4 | −1022.26378 |  | 0.1677 |
| VASP | r2scan+rvv10 | 600 | Ba2Zn8Au18 | 18.735 | 5 | −1021.27742 | 0.036 | 0.0053 |
| VASP | r2scan+rvv10 (spin) | 500 | Ba2Zn8Au18 | 18.735 | 12 | −1021.47878 |  | 0.0631 |
| VASP | r2scan+rvv10 | 500 | Ba2Zn8Au18 | 18.735 | 12 | −1021.47877 |  | 0.0563 |
| VASP | r2scan+rvv10 | 600 | Ba2Zn8Au18 | 18.735 | 18 | −1021.45852 | −0.054 | 0.0304 |
| VASP | r2scan+rvv10 (spin) | 500 | Au6Ba2Zn4 | 21.737 | 8 | −391.97464 |  | 0.0688 |
| VASP | r2scan+rvv10 | 600 | Au6Ba2Zn4 | 21.248 | 12 | −391.90187 | 0.041 | 0.0066 |
| VASP | r2scan+rvv10 (spin) | 500 | Au6Ba2Zn4 | 21.248 | 24 | −391.88364 |  | 0.0556 |
| VASP | r2scan+rvv10 | 500 | Au6Ba2Zn4 | 21.248 | 24 | −391.88364 |  | 0.0561 |
| VASP | r2scan+rvv10 | 600 | Au6Ba2Zn4 | 21.248 | 42 | −391.92388 | 0.097 | 0.0581 |
| VASP | r2scan+rvv10 (spin) | 500 | Cu3Au1 | 13.121 | 10 | −81.07626 |  | 0.0000 |
| VASP | r2scan+rvv10 | 600 | Cu3Au1 | 12.886 | 14 | −81.08016 | 0.013 | 0.0000 |
| VASP | r2scan+rvv10 (spin) | 500 | Cu3Au1 | 12.886 | 28 | −81.22237 |  | 0.0000 |
| VASP | r2scan+rvv10 | 500 | Cu3Au1 | 12.886 | 28 | −81.22237 |  | 0.0000 |
| VASP | r2scan+rvv10 | 600 | Cu3Au1 | 12.886 | 91 | −81.22633 | −0.743 | 0.0000 |
| VASP | r2scan+rvv10 (spin) | 500 | Zn1Au1Cu2 | 13.548 | 18 | −79.59595 |  | 0.0000 |
| VASP | r2scan+rvv10 | 600 | Zn1Au1Cu2 | 13.364 | 24 | −79.58026 | 0.112 | 0.0000 |
| VASP | r2scan+rvv10 (spin) | 500 | Zn1Au1Cu2 | 13.364 | 58 | −79.50971 |  | 0.0000 |
| VASP | r2scan+rvv10 | 500 | Zn1Au1Cu2 | 13.364 | 58 | −79.50970 |  | 0.0000 |
| VASP | r2scan+rvv10 | 600 | Zn1Au1Cu2 | 13.364 | 196 | −79.51046 | −0.059 | 0.0000 |
| VASP | r2scan+rvv10 (spin) | 500 | Zn1Cu1Au2 | 15.080 | 8 | −118.42869 |  | 0.0000 |
| VASP | r2scan+rvv10 | 600 | Zn1Cu1Au2 | 14.708 | 10 | −118.55586 | 0.189 | 0.0000 |
| VASP | r2scan+rvv10 (spin) | 500 | Zn1Cu1Au2 | 14.708 | 22 | −118.50958 |  | 0.0000 |
| VASP | r2scan+rvv10 | 500 | Zn1Cu1Au2 | 14.708 | 22 | −118.50958 |  | 0.0000 |
| VASP | r2scan+rvv10 | 600 | Zn1Cu1Au2 | 14.708 | 72 | −118.50584 | 1.013 | 0.0000 |
